# Excerpts of the DFT runs: Ba5Mg4Br18

Calculated with VASP (r²SCAN+rVV10).

The nominal charges in Ba5Mg4Br18 are Ba +2, Mg +2 and Br -1.

VASP, the last line of OSZICAR for every state that had DFT:
polymorph S1, state S1, 27 atoms: 1 F= -.44599925E+03 E0= -.44599925E+03  d E =-.440973E-13
    E0 / atoms = -445.99925 / 27 = -16.51849 eV
polymorph S4, state S4, 27 atoms: 1 F= -.44597006E+03 E0= -.44597006E+03  d E =-.722652E-24
    E0 / atoms = -445.97006 / 27 = -16.51741 eV
polymorph S3, state S3, 54 atoms: 1 F= -.89189528E+03 E0= -.89189528E+03  d E =-.101019E-19
    E0 / atoms = -891.89528 / 54 = -16.51658 eV
polymorph S6, state S6, 54 atoms: 1 F= -.89186022E+03 E0= -.89186022E+03  d E =-.784482E-20
    E0 / atoms = -891.86022 / 54 = -16.51593 eV
polymorph S2, state S2, 54 atoms: 1 F= -.89185125E+03 E0= -.89185125E+03  d E =-.277495E-27
    E0 / atoms = -891.85125 / 54 = -16.51576 eV
polymorph S5, state S5, 54 atoms: 1 F= -.89184164E+03 E0= -.89184164E+03  d E =-.274989E-11
    E0 / atoms = -891.84164 / 54 = -16.51559 eV
polymorph S8, state S8, 54 atoms: 1 F= -.89178731E+03 E0= -.89178731E+03  d E =-.631881E-28
    E0 / atoms = -891.78731 / 54 = -16.51458 eV
polymorph S7, state S7, 54 atoms: 1 F= -.89173986E+03 E0= -.89173986E+03  d E =-.423561E-28
    E0 / atoms = -891.73986 / 54 = -16.51370 eV
polymorph S51, state S51, 27 atoms: 1 F= -.44565622E+03 E0= -.44565622E+03  d E =-.104432E-14
    E0 / atoms = -445.65622 / 27 = -16.50579 eV
polymorph S19, state S19, 54 atoms: 1 F= -.89112172E+03 E0= -.89112172E+03  d E =-.497579E-25
    E0 / atoms = -891.12172 / 54 = -16.50225 eV
The same for the competing phases that are in no reaction up to 1200 K:
BaBr2 (P-62m), 9 atoms: 1 F= -.18346637E+03 E0= -.18346637E+03  d E =-.127167E-27
    E0 / atoms = -183.46637 / 9 = -20.38515 eV
Br2Mg (a lone molecule), 3 atoms: 1 F= -.32850271E+02 E0= -.32850271E+02  d E =-.307845E-19
    E0 / atoms = -32.85027 / 3 = -10.95009 eV

VASP's OSZICAR for state S1:
       N       E                     dE             d eps       ncg     rms          rms(c)
DAV:   1    -0.446019076129E+03   -0.44602E+03   -0.53925E+00  4032   0.873E+00    0.149E+00
DAV:   2    -0.446030325741E+03   -0.11250E-01   -0.50594E-01  5584   0.282E+00    0.115E+00
DAV:   3    -0.445996942765E+03    0.33383E-01   -0.13047E-01  4576   0.102E+00    0.257E-01
DAV:   4    -0.445999495364E+03   -0.25526E-02   -0.32964E-02  4904   0.517E-01    0.180E-01
DAV:   5    -0.445999514281E+03   -0.18917E-04   -0.23481E-03  5560   0.185E-01    0.104E-01
DAV:   6    -0.445999234240E+03    0.28004E-03   -0.11006E-03  4616   0.880E-02    0.199E-02
DAV:   7    -0.445999246635E+03   -0.12395E-04   -0.17269E-04  5344   0.501E-02    0.129E-02
DAV:   8    -0.445999252750E+03   -0.61148E-05   -0.58406E-05  4528   0.228E-02
   1 F= -.44599925E+03 E0= -.44599925E+03  d E =-.440973E-13

VASP's OUTCAR for state S1, positions and forces, with the atoms in the order Mg Mg Mg Mg Br Br Br Br Br Br Br Br Br Br Br Br Br Br Br Br Br Br Ba Ba Ba Ba Ba:
 POSITION                                       TOTAL-FORCE (eV/Angst)
 -----------------------------------------------------------------------------------
      2.97314      8.38748     13.53989         0.000128     -0.001260     -0.000192
      6.53913      4.27134      8.40557        -0.001364      0.003130     -0.002419
      3.06930      3.29946      6.62114        -0.002859      0.000203      0.002122
      3.47633      1.05109      3.50651         0.001733     -0.005085      0.000297
      1.82796      5.44685      7.63054        -0.002152      0.005915     -0.002605
      0.72650      5.18650      0.99727        -0.001053     -0.002186      0.003279
      5.38663      4.50713      6.08856         0.004190      0.002362     -0.000851
      7.74572      9.78194     14.03099         0.000229     -0.001652      0.000943
      2.24900      3.39523      4.16736        -0.004004      0.001467      0.002781
      4.96072      6.87540      3.14072         0.004418      0.002997      0.006216
      5.73599      2.34227      3.14763        -0.000742     -0.002861      0.004956
      5.48132      6.72798      9.03405         0.006071     -0.007964      0.002895
      5.22004      7.02682     13.07899        -0.000127     -0.001173     -0.004274
      1.53486      7.56922      3.62347        -0.000240     -0.011121      0.001588
      8.74778      6.02664     13.96777         0.001020     -0.000703      0.001526
      2.40015      8.27007     10.93668        -0.000276      0.000818     -0.004987
      4.17378     10.79593     13.05297         0.000933      0.002061     -0.005912
      3.78157      8.93697      6.17904        -0.005274     -0.001838      0.004888
      7.23030      4.15471     10.92717        -0.003191      0.001813      0.000472
      2.96525      1.29227      0.92691         0.002592      0.000804     -0.003163
      4.24868      2.91306      9.08079        -0.004477      0.005512      0.000081
      7.68847      1.95211      7.82635         0.004742      0.003487     -0.002514
      6.83119      0.25471      0.92215        -0.002966      0.000703     -0.001009
      3.92938      4.35116      1.26145         0.004301      0.005463     -0.002271
      6.31162      9.22307     11.02062        -0.002591     -0.001564      0.000468
      3.31341      5.20427     11.12996         0.000710     -0.000365     -0.001507
      6.61588      7.54889      6.01778         0.000249      0.001038     -0.000806
 -----------------------------------------------------------------------------------
    total drift:                                0.001054     -0.001272     -0.003555
